# Charges and bonding: NaZn2AsSe, polymorph F2-2

Calculated with VASP (r²SCAN+rVV10, r²SCAN and HSE06).

The nominal charges in NaZn2AsSe are Na +1, Zn +2, As -3 and Se -2.

Charges and bonding of NaZn2AsSe in polymorph F2-2
Structure: F2-2 (Cm), 30 atoms
Method: Bader basins of the density in r²SCAN with rVV10, by critic2

Bader charges (e) and basin volumes (Å³), as each element's mean (± is the change with lighter settings and to HSE06, and at least 0.01)
Na: +0.85 ± 0.01, nominal charge +1, volume 9.6
Zn: +0.62 ± 0.05, nominal charge +2, volume 15.8, sites from +0.47 to +0.73
As: -1.02 ± 0.07, nominal charge -3, volume 30.2, sites from -1.04 to -0.98
Se: -1.07 ± 0.03, nominal charge -2, volume 34.5, sites from -1.08 to -1.05
Nominal charges are assumed with the formula, for every polymorph alike, and need not be this structure's oxidation states

Hirshfeld charges (e), as each element's mean
Na +0.14, Zn +0.19, As -0.23, Se -0.28

Least density on the line between neighbours (e/Å³), as a mean, with their mean distance and the ELF there
Zn–As: 0.46 at 2.41 Å, ELF 0.44
Zn–Se: 0.33 at 2.61 Å, ELF 0.28
Na–Se: 0.07 at 3.01 Å, ELF 0.02
Na–As: 0.07 at 3.09 Å, ELF 0.03
Na–Zn: 0.04 at 3.31 Å, ELF 0.02

Range of the smooth density's electrostatic energy at the nuclei, among each element's sites (eV; not core levels: no exchange, correlation or one-centre terms)
Na 0.49, Zn 0.55, As 0.41, Se 0.37

Wall time and hardware
Rough PBE steps, only to start the orbitals (for the charges), in VASP at 600 eV, 30 atoms of F2-2 (Cm), 25 k-points, 184 bands: 443 s on 16 CPU cores (AMD EPYC)
r²SCAN+rVV10, self-consistent (for the charges), in VASP at 600 eV, 30 atoms of F2-2 (Cm), 25 k-points, 184 bands: 991 s on 16 CPU cores (AMD EPYC)
r²SCAN+rVV10, ELF of converged orbitals (for the charges), in VASP at 600 eV, 30 atoms of F2-2 (Cm), 25 k-points, 184 bands: 20 s on 16 CPU cores (AMD EPYC)
Rough PBE steps, only to start the orbitals (for the charges' error bars), in VASP at 500 eV, 30 atoms of F2-2 (Cm), 5 k-points, 195 bands: 48 s on 60 CPU cores (Intel(R) Xeon(R) Processor)
r²SCAN, self-consistent (for the charges' error bars), in VASP at 500 eV, 30 atoms of F2-2 (Cm), 5 k-points, 195 bands: 85 s on 60 CPU cores (Intel(R) Xeon(R) Processor)
HSE06, self-consistent from converged r²SCAN orbitals (for the charges' error bars), in VASP at 500 eV, 30 atoms of F2-2 (Cm), 5 k-points, 180 bands: 2068 s on 60 CPU cores (Intel(R) Xeon(R) Processor)
Bader basins in critic2, 30 atoms of F2-2 (Cm), grid 72×72×750: 12.8 s with 16 CPU threads (AMD EPYC)
Hirshfeld charges in critic2, 30 atoms of F2-2 (Cm), grid 72×72×750: 31.8 s with 16 CPU threads (AMD EPYC)
